# A search for the first reaction for F1-1: Mg5Zn4O2F14

Its self-consistent runs, the preliminary ones and those for corrections included. Energies and band edges depend on the cutoff and k-points, and different programs and functionals share no zero
| Program | Functional | Cutoff (eV) | Cell | Å³/atom | k-points | Energy (eV) | Pressure (GPa) | Largest force (eV/Å) |
| --- | --- | --- | --- | --- | --- | --- | --- | --- |
| VASP | r2scan+rvv10 (spin) | 500 | Mg2F4 | 10.788 | 20 | −42.61829 |  | 0.0567 |
| VASP | r2scan+rvv10 | 600 | Mg2F4 | 10.663 | 16 | −42.62235 | −0.072 | 0.0026 |
| VASP | r2scan+rvv10 | 600 | Mg2F4 | 10.663 | 63 | −42.62247 | −0.071 | 0.0030 |
| VASP | r2scan+rvv10 (spin) | 500 | Zn2F4 | 11.515 | 15 | −43.90478 |  | 0.0088 |
| VASP | r2scan+rvv10 | 600 | Zn2F4 | 11.451 | 12 | −43.88317 | −0.114 | 0.0015 |
| VASP | r2scan+rvv10 | 600 | Zn2F4 | 11.451 | 42 | −43.88317 | −0.103 | 0.0016 |
| VASP | r2scan+rvv10 (spin) | 500 | Zn2O2 | 11.788 | 21 | −35.15906 |  | 0.0176 |
| VASP | r2scan+rvv10 | 600 | Zn2O2 | 11.757 | 10 | −35.15202 | −0.087 | 0.0009 |
| VASP | r2scan+rvv10 | 600 | Zn2O2 | 11.757 | 48 | −35.15797 | −0.015 | 0.0007 |
| VASP | r2scan+rvv10 (spin) | 500 | Al10O16 | 9.125 | 8 | −240.58110 |  | 0.3450 |
| VASP | r2scan+rvv10 (spin) | 600 | Al10O16 | 9.067 | 8 | −240.60409 | 0.069 | 0.0064 |
| VASP | r2scan+rvv10 | 500 | Al10O16 | 9.067 | 10 | −240.20848 |  | 0.4661 |
| VASP | r2scan+rvv10 (spin) | 500 | Al10O16 | 9.067 | 10 | −240.61186 |  | 0.0063 |
| VASP | r2scan+rvv10 (spin) | 500 | Al10O16 | 9.067 | 10 | −240.59540 |  | 0.0712 |
| VASP | r2scan+rvv10 (spin) | 500 | Al10O16 | 9.067 | 18 | −240.40146 |  | 0.2677 |
| VASP | r2scan+rvv10 (spin) | 600 | Al10O16 | 9.067 | 24 | −240.60616 | 0.078 | 0.0062 |
| VASP | r2scan+rvv10 (spin) | 500 | Al4O6 | 8.514 | 13 | −95.09788 |  | 0.0292 |
| VASP | r2scan+rvv10 | 600 | Al4O6 | 8.441 | 10 | −95.10422 | 0.030 | 0.0027 |
| VASP | r2scan+rvv10 | 600 | Al4O6 | 8.441 | 32 | −95.10554 | 0.064 | 0.0028 |
| VASP | r2scan+rvv10 (spin) | 500 | Al4O6 | 9.364 | 20 | −94.79500 |  | 0.0631 |
| VASP | r2scan+rvv10 | 600 | Al4O6 | 9.300 | 13 | −94.79479 | 0.026 | 0.0050 |
| VASP | r2scan+rvv10 | 600 | Al4O6 | 9.300 | 69 | −94.79678 | 0.013 | 0.0050 |
| VASP | r2scan+rvv10 (spin) | 500 | Al16O24 | 8.998 | 8 | −379.15759 |  | 0.0680 |
| VASP | r2scan+rvv10 | 600 | Al16O24 | 8.921 | 6 | −379.18509 | −0.020 | 0.0148 |
| VASP | r2scan+rvv10 | 600 | Al16O24 | 8.921 | 18 | −379.18873 | 0.034 | 0.0150 |
| VASP | r2scan+rvv10 (spin) | 500 | Al2F6 | 10.828 | 13 | −61.48663 |  | 0.0070 |
| VASP | r2scan+rvv10 | 600 | Al2F6 | 10.349 | 10 | −61.48807 | 0.080 | 0.0012 |
| VASP | r2scan+rvv10 | 600 | Al2F6 | 10.349 | 40 | −61.48836 | 0.125 | 0.0000 |
| VASP | r2scan+rvv10 (spin) | 500 | Al4Zn2O8 | 9.410 | 8 | −131.18858 |  | 0.1236 |
| VASP | r2scan+rvv10 | 600 | Al4Zn2O8 | 9.356 | 4 | −131.17657 | 0.178 | 0.0061 |
| VASP | r2scan+rvv10 | 600 | Al4Zn2O8 | 9.356 | 16 | −131.18080 | 0.025 | 0.0054 |
